# Phonons of NaCu2P2 in DFT: Na4Li4In5Cu5P6

Calculated with VASP (r²SCAN+rVV10) and phonopy.

## The displacements

| Run | Atom | Displacement (Å) | Energy above the undisplaced cell (meV) | Restoring force over displacement (eV/Å²) | Electronic steps |
| --- | --- | --- | --- | --- | --- |
| 1 | Na 1 | 0.0000 0.0128 0.0153 | 0.41 | 3.029 | 15 |
| 2 | P 17 | 0.0000 0.0128 0.0153 | 2.75 | 12.534 | 13 |
| 3 | Cu 49 | 0.0000 0.0128 0.0153 | 0.86 | 4.618 | 17 |
| 4 | P 17 | −0.0000 −0.0128 −0.0153 | 2.22 | 12.494 | 19 |
| 5 | Cu 49 | −0.0000 −0.0128 −0.0153 | 0.91 | 4.909 | 14 |
| 6 | Na 1 | −0.0000 −0.0128 −0.0153 | 0.41 | 3.034 | 18 |

## The run that the report quotes

```
DAV:   7    -0.704081373645E+03    0.35770E-02   -0.17224E-02  8776   0.164E+00    0.346E-01
DAV:   8    -0.704081439793E+03   -0.66148E-04   -0.45209E-03  9184   0.611E-01    0.388E-01
DAV:   9    -0.704081516137E+03   -0.76345E-04   -0.28260E-03 11664   0.213E-01    0.233E-01
DAV:  10    -0.704081461063E+03    0.55074E-04   -0.55574E-04 11400   0.106E-01    0.194E-01
DAV:  11    -0.704081286206E+03    0.17486E-03   -0.52495E-05  9688   0.465E-02    0.123E-01
DAV:  12    -0.704081327775E+03   -0.41569E-04   -0.45602E-05  8272   0.531E-02    0.688E-02
DAV:  13    -0.704081327863E+03   -0.88257E-07   -0.19557E-05  7848   0.222E-02
   1 F= -.70408133E+03 E0= -.70403041E+03  d E =-.101841E+00
```

```
  FREE ENERGIE OF THE ION-ELECTRON SYSTEM (eV)
  ---------------------------------------------------
  free  energy   TOTEN  =      -704.08132786 eV

  energy  without entropy=     -703.97948662  energy(sigma->0) =     -704.03040724
 POSITION                                       TOTAL-FORCE (eV/Angst)
 -----------------------------------------------------------------------------------
      0.00000      0.00000      0.00000         0.008208      0.007887      0.003453
     -0.00000     11.83115      0.00000        -0.000419      0.000152     -0.001837
      0.00000      7.88743      0.00000        -0.000043      0.000069     -0.000087
      0.00000      3.94372      0.00000         0.000067      0.000058     -0.000030
      3.94372      7.88743      0.00000        -0.008208      0.007887      0.003453
      3.94372      3.94372      0.00000         0.000419      0.000152     -0.001837
     -3.94372      7.88743      0.00000         0.000043      0.000069     -0.000087
     -3.94372      3.94372      0.00000        -0.000067      0.000058     -0.000030
      1.97186      5.91557      4.72106        -0.000048     -0.000016      0.000246
     -5.91557      9.85929      4.72106        -0.000145      0.000102      0.000227
      1.97186     13.80301      4.72106         0.000048     -0.000016      0.000246
      1.97186      9.85929      4.72106         0.000145      0.000102      0.000227
     -1.97186      5.91557      4.72106         0.000000     -0.000388     -0.000077
      5.91557      9.85929      4.72106         0.000000      0.000094      0.000614
     -1.97186     13.80301      4.72106         0.000000      0.000352      0.000926
     -1.97186      9.85929      4.72106         0.000000      0.000059     -0.000136
      5.91557     13.81583      8.36649        -0.000000     -0.106721     -0.250477
     -1.97186     17.74672      8.35114        -0.000000      0.009260     -0.013488
     -1.97186     13.80301      8.35114        -0.000000     -0.000941     -0.012949
     -1.97186      9.85929      8.35114        -0.000000      0.007685     -0.012676
      1.97186     13.80301      8.35114         0.000717      0.000457     -0.012994
      1.97186      9.85929      8.35114         0.000332     -0.000068     -0.013762
     -5.91558     13.80301      8.35114        -0.000717      0.000457     -0.012994
      1.97186     17.74672      8.35114        -0.000332     -0.000068     -0.013762
     -0.00000      3.94372      3.63008        -0.001409      0.001878     -0.013952
     -0.00000     15.77487      3.63008        -0.000551     -0.000235     -0.012215
     -0.00000     11.83115      3.63008        -0.000283      0.000852     -0.015150
     -0.00000      7.88743      3.63008        -0.002044     -0.001134     -0.013260
      3.94371     11.83115      3.63008         0.001409      0.001878     -0.013952
      3.94371      7.88743      3.63008         0.000551     -0.000235     -0.012215
     -3.94372     11.83115      3.63008         0.000283      0.000852     -0.015150
     -3.94372      7.88743      3.63008         0.002044     -0.001134     -0.013260
      0.00000     19.71858      5.81205        -0.006888      0.006159      0.026242
      0.00000     15.77486      5.81205         0.000322     -0.000225      0.013703
      0.00000     11.83115      5.81205        -0.001308      0.000803      0.014651
      0.00000      7.88743      5.81205        -0.002489     -0.002992      0.018784
      3.94372     11.83115      5.81205         0.006888      0.006159      0.026242
     -3.94371     15.77486      5.81205        -0.000322     -0.000225      0.013703
     -3.94371     11.83115      5.81205         0.001308      0.000803      0.014651
      3.94372     15.77486      5.81205         0.002489     -0.002992      0.018784
     -5.91557      9.85929      1.09099         0.000240     -0.000238      0.013155
      1.97186     13.80300      1.09099        -0.002687     -0.000132      0.012250
      1.97186      9.85929      1.09099        -0.000240     -0.000238      0.013155
      1.97186      5.91557      1.09099         0.002687     -0.000132      0.012250
      5.91558      9.85929      1.09099         0.000000     -0.003925      0.009982
     -1.97186     13.80300      1.09099         0.000000      0.015039      0.141388
     -1.97186      9.85929      1.09099         0.000000      0.000814      0.014572
     -1.97186      5.91557      1.09099         0.000000      0.000447      0.012524
      0.00000      5.91557      7.08159        -0.019679     -0.003336      0.013021
      0.00000     17.74672      7.08159         0.000500      0.000601      0.000017
      0.00000     13.80301      7.08159        -0.000080      0.000353     -0.000305
      0.00000      9.85929      7.08159         0.000372      0.001184     -0.000005
      3.94372     13.80301      7.08159         0.019679     -0.003336      0.013021
      3.94372      9.85929      7.08159        -0.000500      0.000601      0.000017
     -3.94372     13.80301      7.08159         0.000080      0.000353     -0.000305
     -3.94372      9.85929      7.08159        -0.000372      0.001184     -0.000005
      1.97186      3.94372      2.36053        -0.000700     -0.000747      0.000327
     -5.91557      7.88743      2.36053         0.000333      0.000638      0.000338
      1.97186     11.83115      2.36053         0.000700     -0.000747      0.000327
      1.97186      7.88743      2.36053        -0.000333      0.000638      0.000338
     -1.97186      3.94372      2.36053         0.000000      0.000735      0.000706
      5.91557      7.88743      2.36053         0.000000      0.000411      0.005399
     -1.97186     11.83115      2.36053         0.000000     -0.003947      0.002391
     -1.97186      7.88743      2.36053         0.000000      0.000069      0.000123
      5.91557     11.83115      7.08159         0.000000      0.046342      0.022140
     -1.97186     15.77486      7.08159         0.000000      0.000645     -0.000383
     -1.97186     11.83115      7.08159         0.000000      0.000610      0.000047
     -1.97186      7.88743      7.08159         0.000000      0.008586      0.002829
      1.97186     11.83115      7.08159        -0.000148     -0.000519     -0.000060
      1.97186      7.88743      7.08159         0.000111      0.000257      0.000162
     -5.91557     11.83115      7.08159         0.000148     -0.000519     -0.000060
      1.97186     15.77486      7.08159        -0.000111      0.000257      0.000162
      0.00000      1.97186      2.36053         0.000501      0.000438      0.000688
     -0.00000     13.80301      2.36053         0.002000      0.000554      0.003986
      0.00000      9.85929      2.36053         0.001040     -0.000185      0.000168
      0.00000      5.91557      2.36053        -0.000041     -0.000228      0.000513
      3.94372      9.85929      2.36053        -0.000501      0.000438      0.000688
      3.94372      5.91557      2.36053        -0.002000      0.000554      0.003986
     -3.94372      9.85929      2.36053        -0.001040     -0.000185      0.000168
     -3.94372      5.91557      2.36053         0.000041     -0.000228      0.000513
 -----------------------------------------------------------------------------------
    total drift:                                0.000004      0.000085      0.000349
```

## Frequencies at the wave vectors that the supercell holds, in THz

(0.500, 0.000, −0.250): 2.33 2.67 3.36 3.69 3.87 4.25 5.55 5.67 6.09 7.98 8.05 8.17 8.87 9.72 13.66

(0.000, 0.000, 0.500): 2.39 2.39 2.53 2.53 4.14 4.34 5.19 5.19 5.61 8.52 8.52 8.63 8.63 8.87 12.62

(−0.250, 0.250, 0.000): 2.69 3.22 3.29 3.53 3.93 4.00 5.30 5.60 5.84 7.75 8.30 8.33 9.14 9.28 13.66

(0.500, 0.500, 0.000): 3.12 3.65 3.79 4.02 4.23 4.27 5.21 5.36 5.64 8.20 8.58 8.95 9.18 9.99 13.73
